# A search under pressure: LiLaYGe3Se9Cl

DFT here is VASP in r²SCAN+rVV10.

P1 at 5 GPa, as DFT relaxed it:
P1; a 3.885, b 7.748, c 11.240, α 94.5, β 91.3, γ 92.3
Li 0.026 0.868 0.302
La 0.984 0.070 0.654
Y 0.005 0.588 0.831
Ge 0.041 0.382 0.217
Ge 0.559 0.048 0.997
Ge 0.485 0.509 0.495
Se 0.534 0.545 0.015
Se 0.494 0.365 0.701
Se 0.484 0.625 0.303
Se 0.455 0.123 0.205
Se 0.490 0.866 0.801
Se 0.045 0.216 0.923
Se 0.895 0.798 0.062
Se 0.979 0.304 0.432
Se 0.993 0.686 0.590
Cl 0.469 0.982 0.478
Li has 5 Se/Cl at 2.64–2.84 Å; La has 9 Se/Cl at 2.80–3.20 Å; Y has 9 Se at 2.82–3.15 Å; Ge has 5 or 6 Se at 2.40–3.05 Å; Se–Se contacts of 2.38 Å.

VASP's OSZICAR for P1 at 5 GPa, and the stress from its OUTCAR, to which the script adds a correction for the finite basis (the Pulay stress):
       N       E                     dE             d eps       ncg     rms          rms(c)
DAV:   1    -0.242804059688E+03   -0.24280E+03   -0.38070E+00 19408   0.148E+01    0.235E+00
DAV:   2    -0.242767193125E+03    0.36867E-01   -0.37013E-01 22616   0.636E+00    0.207E+00
DAV:   3    -0.242764625507E+03    0.25676E-02   -0.75711E-02 21424   0.195E+00    0.113E+00
DAV:   4    -0.242765935922E+03   -0.13104E-02   -0.92630E-03 21200   0.637E-01    0.665E-01
DAV:   5    -0.242766436253E+03   -0.50033E-03   -0.30981E-03 21432   0.423E-01    0.185E-01
DAV:   6    -0.242766337694E+03    0.98559E-04   -0.54082E-04 21560   0.226E-01    0.101E-01
DAV:   7    -0.242766312860E+03    0.24834E-04   -0.10764E-04 19168   0.538E-02    0.276E-02
DAV:   8    -0.242766307014E+03    0.58463E-05   -0.51510E-06 11144   0.429E-02    0.115E-02
DAV:   9    -0.242766305881E+03    0.11326E-05   -0.40295E-06  9592   0.297E-02
   1 F= -.24276631E+03 E0= -.24276349E+03  d E =-.564085E-02
  in kB      49.78270    50.99310    47.65582    -0.22227     0.13559     0.07507
  external pressure =       49.48 kB  Pullay stress =        0.00 kB

P2 at 5 GPa, as DFT relaxed it:
P1; a 3.872, b 13.659, c 13.685, α 111.3, β 90.9, γ 90.8
Li 0.955 0.590 0.313
Li 0.922 0.762 0.575
La 0.008 0.362 0.711
La 0.030 0.716 0.868
Y 0.014 0.881 0.204
Y 0.000 0.202 0.376
Ge 0.983 0.315 0.088
Ge 0.544 0.033 0.013
Ge 0.538 0.518 0.020
Ge 0.995 0.068 0.778
Ge 0.522 0.507 0.515
Ge 0.523 0.008 0.508
Se 0.513 0.270 0.257
Se 0.517 0.755 0.265
Se 0.527 0.537 0.837
Se 0.524 0.476 0.174
Se 0.510 0.186 0.964
Se 0.530 0.850 0.036
Se 0.014 0.547 0.638
Se 0.884 0.411 0.363
Se 0.025 0.390 0.945
Se 0.064 0.656 0.068
Se 0.496 0.032 0.330
Se 0.475 0.950 0.659
Se 0.420 0.651 0.461
Se 0.493 0.321 0.531
Se 0.054 0.078 0.148
Se 0.029 0.951 0.884
Se 0.874 0.852 0.414
Se 0.012 0.127 0.553
Cl 0.528 0.757 0.740
Cl 0.508 0.241 0.756
Li has 5 Se/Cl at 2.54–3.00 Å; La has 9 Se/Cl at 2.74–3.16 Å; Y has 9 Se at 2.82–3.10 Å; Ge has 3 to 6 Se at 2.37–2.93 Å; Se–Se contacts of 2.39 Å.

VASP's OSZICAR for P2 at 5 GPa, and the stress from its OUTCAR, to which the script adds a correction for the finite basis (the Pulay stress):
       N       E                     dE             d eps       ncg     rms          rms(c)
DAV:   1    -0.485549016898E+03   -0.48555E+03   -0.76621E+00 21892   0.167E+01    0.301E+00
DAV:   2    -0.485491852897E+03    0.57164E-01   -0.86598E-01 26028   0.771E+00    0.293E+00
DAV:   3    -0.485490407035E+03    0.14459E-02   -0.18072E-01 26116   0.214E+00    0.207E+00
DAV:   4    -0.485488451604E+03    0.19554E-02   -0.37047E-02 26876   0.130E+00    0.102E+00
DAV:   5    -0.485489887046E+03   -0.14354E-02   -0.16880E-02 26132   0.687E-01    0.261E-01
DAV:   6    -0.485490174019E+03   -0.28697E-03   -0.37130E-03 26356   0.336E-01    0.261E-01
DAV:   7    -0.485490213208E+03   -0.39189E-04   -0.57802E-04 26404   0.134E-01    0.205E-01
DAV:   8    -0.485490189232E+03    0.23976E-04   -0.12757E-04 21564   0.794E-02    0.816E-02
DAV:   9    -0.485490178348E+03    0.10885E-04   -0.37365E-05 13540   0.464E-02    0.252E-02
DAV:  10    -0.485490180727E+03   -0.23795E-05   -0.94526E-06 11428   0.482E-02
   1 F= -.48549018E+03 E0= -.48548434E+03  d E =-.116913E-01
  in kB      49.54579    49.40151    49.40249     0.00331     0.08264    -0.00011
  external pressure =       49.45 kB  Pullay stress =        0.00 kB

P3 at 5 GPa, as DFT relaxed it:
P1; a 3.870, b 14.124, c 18.503, α 89.9, β 87.2, γ 89.6
Li 0.014 0.912 0.604
Li 0.041 0.576 0.270
Li 0.026 0.245 0.941
La 0.983 0.410 0.754
La 0.994 0.075 0.421
La 0.985 0.746 0.088
Y 0.018 0.649 0.464
Y 0.014 0.025 0.190
Y 0.004 0.691 0.858
Ge 0.049 0.015 0.798
Ge 0.972 0.323 0.530
Ge 0.565 0.983 0.982
Ge 0.486 0.162 0.665
Ge 0.558 0.651 0.652
Ge 0.505 0.828 0.329
Ge 0.048 0.350 0.131
Ge 0.554 0.317 0.318
Ge 0.485 0.492 0.995
Se 0.530 0.829 0.812
Se 0.494 0.342 0.641
Se 0.479 0.993 0.687
Se 0.456 0.095 0.888
Se 0.501 0.242 0.442
Se 0.048 0.550 0.614
Se 0.892 0.777 0.713
Se 0.976 0.185 0.754
Se 0.993 0.154 0.573
Se 0.553 0.489 0.477
Se 0.504 0.012 0.306
Se 0.526 0.658 0.349
Se 0.481 0.754 0.550
Se 0.496 0.912 0.107
Se 0.048 0.211 0.285
Se 0.913 0.446 0.374
Se 0.996 0.850 0.417
Se 0.005 0.831 0.237
Se 0.541 0.162 0.144
Se 0.494 0.677 0.975
Se 0.487 0.325 0.020
Se 0.461 0.428 0.220
Se 0.490 0.577 0.775
Se 0.051 0.876 0.951
Se 0.902 0.110 0.043
Se 0.979 0.519 0.084
Se 0.991 0.496 0.904
Cl 0.482 0.987 0.509
Cl 0.470 0.658 0.174
Cl 0.469 0.325 0.843
Li has 5 or 6 Se/Cl at 2.63–3.00 Å; La has 9 Se/Cl at 2.79–3.26 Å; Y has 9 Se at 2.81–3.36 Å; Ge has 4 to 6 Se at 2.40–3.03 Å; Se–Se contacts of 2.38–2.39 Å.

VASP's OSZICAR for P3 at 5 GPa, and the stress from its OUTCAR, to which the script adds a correction for the finite basis (the Pulay stress):
       N       E                     dE             d eps       ncg     rms          rms(c)
DAV:   1    -0.728154257648E+03   -0.72815E+03   -0.11442E+01 22648   0.162E+01    0.363E+00
DAV:   2    -0.728095006687E+03    0.59251E-01   -0.12748E+00 25776   0.825E+00    0.363E+00
DAV:   3    -0.728112465645E+03   -0.17459E-01   -0.42097E-01 27112   0.256E+00    0.300E+00
DAV:   4    -0.728111230992E+03    0.12347E-02   -0.50616E-02 27264   0.106E+00    0.201E+00
DAV:   5    -0.728107226241E+03    0.40048E-02   -0.54734E-02 24768   0.117E+00    0.690E-01
DAV:   6    -0.728108768473E+03   -0.15422E-02   -0.15226E-02 27096   0.479E-01    0.247E-01
DAV:   7    -0.728108817936E+03   -0.49463E-04   -0.24856E-03 26616   0.278E-01    0.156E-01
DAV:   8    -0.728108850803E+03   -0.32867E-04   -0.79863E-04 27472   0.111E-01    0.110E-01
DAV:   9    -0.728108826781E+03    0.24022E-04   -0.16353E-04 18368   0.612E-02    0.715E-02
DAV:  10    -0.728108813041E+03    0.13739E-04   -0.57383E-05 13456   0.546E-02
   1 F= -.72810881E+03 E0= -.72810138E+03  d E =-.148625E-01
  in kB      49.11255    48.78892    49.04963     0.00497    -0.01897     0.09656
  external pressure =       48.98 kB  Pullay stress =        0.00 kB

GeSe2 at 5 GPa, as DFT relaxed it:
I-42d; a 5.274, b 5.274, c 10.013, α 90.0, β 90.0, γ 90.0
Ge 4a 0.000 0.500 0.250
Se 8d 0.750 0.719 0.875
Ge has 4 Se at 2.35 Å.

VASP's OSZICAR for GeSe2 at 5 GPa, and the stress from its OUTCAR, to which the script adds a correction for the finite basis (the Pulay stress):
       N       E                     dE             d eps       ncg     rms          rms(c)
DAV:   1    -0.850747772610E+02   -0.85075E+02   -0.14551E+00  2120   0.172E+01    0.819E-01
DAV:   2    -0.850563689136E+02    0.18408E-01   -0.15508E-01  2224   0.701E+00    0.596E-01
DAV:   3    -0.850566545708E+02   -0.28566E-03   -0.19772E-02  2416   0.155E+00    0.402E-01
DAV:   4    -0.850570316362E+02   -0.37707E-03   -0.21645E-03  2288   0.549E-01    0.189E-01
DAV:   5    -0.850571328525E+02   -0.10122E-03   -0.22047E-04  2424   0.119E-01    0.607E-02
DAV:   6    -0.850571216162E+02    0.11236E-04   -0.19996E-05  2064   0.422E-02    0.194E-02
DAV:   7    -0.850571204795E+02    0.11368E-05   -0.80313E-07  1096   0.132E-02
   1 F= -.85057120E+02 E0= -.85057120E+02  d E =-.446016E-16
  in kB      48.70795    48.70795    49.03710     0.00000     0.00000     0.00000
  external pressure =       48.82 kB  Pullay stress =        0.00 kB

GeSe at 5 GPa, as DFT relaxed it:
Pnma; a 10.561, b 3.800, c 4.169, α 90.0, β 90.0, γ 90.0
Ge 4c 0.119 0.250 0.594
Se 4c 0.856 0.250 0.003
Ge has 3 Se at 2.53–2.55 Å.

VASP's OSZICAR for GeSe at 5 GPa, and the stress from its OUTCAR, to which the script adds a correction for the finite basis (the Pulay stress):
       N       E                     dE             d eps       ncg     rms          rms(c)
DAV:   1    -0.111801412849E+03   -0.11180E+03   -0.19186E+00  5064   0.158E+01    0.127E+00
DAV:   2    -0.111786543529E+03    0.14869E-01   -0.15158E-01  5272   0.563E+00    0.794E-01
DAV:   3    -0.111786166740E+03    0.37679E-03   -0.27106E-02  5648   0.207E+00    0.380E-01
DAV:   4    -0.111786626267E+03   -0.45953E-03   -0.28477E-03  5760   0.523E-01    0.171E-01
DAV:   5    -0.111786518950E+03    0.10732E-03   -0.25045E-04  6104   0.113E-01    0.421E-02
DAV:   6    -0.111786534850E+03   -0.15900E-04   -0.15358E-04  5072   0.174E-01    0.298E-02
DAV:   7    -0.111786523242E+03    0.11608E-04   -0.79063E-06  3456   0.254E-02    0.284E-03
DAV:   8    -0.111786528096E+03   -0.48540E-05   -0.13281E-06  2256   0.122E-02    0.767E-03
DAV:   9    -0.111786525694E+03    0.24023E-05   -0.51341E-07  2184   0.958E-03    0.187E-03
DAV:  10    -0.111786525267E+03    0.42627E-06   -0.25048E-07  2080   0.628E-03
   1 F= -.11178653E+03 E0= -.11178653E+03  d E =-.100955E-16
  in kB      49.04508    47.46593    52.59926     0.00000     0.00000     0.00000
  external pressure =       49.70 kB  Pullay stress =        0.00 kB

LaSe2 at 5 GPa, as DFT relaxed it:
P21/c; a 8.417, b 4.173, c 8.338, α 90.0, β 90.0, γ 90.0
La 4e 0.776 0.226 0.373
Se 4e 0.501 0.685 0.382
Se 4e 0.865 0.756 0.625
La has 9 Se at 2.97–3.23 Å; Se–Se contacts of 2.50 Å.

VASP's OSZICAR for LaSe2 at 5 GPa, and the stress from its OUTCAR, to which the script adds a correction for the finite basis (the Pulay stress):
       N       E                     dE             d eps       ncg     rms          rms(c)
DAV:   1    -0.254469160889E+03   -0.25447E+03   -0.37526E+00  4696   0.119E+01    0.247E+00
DAV:   2    -0.254493580433E+03   -0.24420E-01   -0.65431E-01  5120   0.985E+00    0.113E+00
DAV:   3    -0.254463604553E+03    0.29976E-01   -0.17373E-01  5120   0.399E+00    0.332E-01
DAV:   4    -0.254469869890E+03   -0.62653E-02   -0.83600E-02  5104   0.223E+00    0.224E-01
DAV:   5    -0.254470482713E+03   -0.61282E-03   -0.11136E-02  5120   0.131E+00    0.110E-01
DAV:   6    -0.254470453499E+03    0.29214E-04   -0.19277E-03  5104   0.560E-01    0.365E-02
DAV:   7    -0.254470552402E+03   -0.98903E-04   -0.96738E-04  5120   0.244E-01    0.234E-02
DAV:   8    -0.254470541924E+03    0.10478E-04   -0.20560E-04  4632   0.144E-01    0.103E-02
DAV:   9    -0.254470546719E+03   -0.47948E-05   -0.50258E-05  3432   0.805E-02    0.585E-03
DAV:  10    -0.254470547521E+03   -0.80191E-06   -0.10486E-05  2696   0.551E-02
   1 F= -.25447055E+03 E0= -.25447055E+03  d E =-.225179E-21
  in kB      49.35407    49.36636    49.42952     0.00000     0.00000     0.00820
  external pressure =       49.38 kB  Pullay stress =        0.00 kB

LiCl at 5 GPa, as DFT relaxed it:
Fm-3m; a 4.904, b 4.904, c 4.904, α 90.0, β 90.0, γ 90.0
Li 4a 0.000 0.000 0.000
Cl 4b 0.500 0.000 0.000
Li has 6 Cl at 2.45 Å.

VASP's OSZICAR for LiCl at 5 GPa, and the stress from its OUTCAR, to which the script adds a correction for the finite basis (the Pulay stress):
       N       E                     dE             d eps       ncg     rms          rms(c)
DAV:   1    -0.139952979757E+02   -0.13995E+02   -0.29044E-01  1872   0.227E+00    0.116E+00
DAV:   2    -0.139909312277E+02    0.43667E-02   -0.19369E-02  2672   0.451E-01    0.747E-01
DAV:   3    -0.139917380286E+02   -0.80680E-03   -0.62538E-03  2256   0.206E-01    0.222E-01
DAV:   4    -0.139921240294E+02   -0.38600E-03   -0.31043E-04  2208   0.766E-02    0.117E-01
DAV:   5    -0.139924891861E+02   -0.36516E-03   -0.16867E-04  2080   0.748E-02    0.326E-02
DAV:   6    -0.139925835449E+02   -0.94359E-04   -0.16561E-05  2384   0.237E-02    0.120E-02
DAV:   7    -0.139925770593E+02    0.64856E-05   -0.45220E-07  2240   0.393E-03    0.253E-03
DAV:   8    -0.139925806910E+02   -0.36317E-05   -0.46183E-08  2240   0.131E-03    0.580E-04
DAV:   9    -0.139925815001E+02   -0.80907E-06   -0.28324E-09  1344   0.304E-04    0.241E-04
DAV:  10    -0.139925818922E+02   -0.39213E-06   -0.42790E-10  1152   0.111E-04
   1 F= -.13992582E+02 E0= -.13992582E+02  d E =-.527333E-40
  in kB      47.78692    47.78692    47.78692    -0.00000     0.00000     0.00000
  external pressure =       47.79 kB  Pullay stress =        0.00 kB
